# Phonons of Zn3HI5 in DFT: Zn4HI7

Calculated with VASP (r²SCAN+rVV10) and phonopy.

## The displacements

| Run | Atom | Displacement (Å) | Energy above the undisplaced cell (meV) | Restoring force over displacement (eV/Å²) | Electronic steps |
| --- | --- | --- | --- | --- | --- |
| 1 | H 1 | 0.0000 −0.0139 −0.0144 | 0.72 | 3.272 | 16 |
| 2 | H 1 | 0.0000 −0.0139 0.0144 | 2.04 | 10.452 | 16 |
| 3 | H 1 | −0.0200 0.0000 0.0000 | 0.37 | 1.011 | 40 |
| 4 | Zn 9 | 0.0000 −0.0139 −0.0144 | 1.08 | 5.405 | 15 |
| 5 | Zn 9 | 0.0000 −0.0139 0.0144 | 1.75 | 8.498 | 13 |
| 6 | Zn 9 | −0.0200 0.0000 0.0000 | 1.08 | 5.925 | 17 |
| 7 | Zn 11 | 0.0000 −0.0139 −0.0144 | 1.08 | 5.673 | 13 |
| 8 | Zn 11 | 0.0000 −0.0139 0.0144 | 1.36 | 7.130 | 13 |
| 9 | Zn 11 | −0.0200 0.0000 0.0000 | 1.16 | 5.634 | 17 |
| 10 | Zn 17 | 0.0000 −0.0139 −0.0144 | 1.08 | 5.776 | 12 |
| 11 | Zn 17 | 0.0000 −0.0139 0.0144 | 1.21 | 5.676 | 13 |
| 12 | Zn 17 | −0.0200 0.0000 0.0000 | 1.21 | 6.447 | 14 |
| 13 | I 33 | 0.0000 −0.0139 −0.0144 | 1.13 | 4.921 | 13 |
| 14 | I 33 | 0.0000 −0.0139 0.0144 | 0.55 | 3.532 | 20 |
| 15 | I 33 | −0.0200 0.0000 0.0000 | 0.78 | 4.054 | 17 |
| 16 | I 35 | 0.0000 −0.0139 −0.0144 | 0.88 | 4.871 | 13 |
| 17 | I 35 | 0.0000 −0.0139 0.0144 | 0.85 | 3.463 | 13 |
| 18 | I 35 | −0.0200 0.0000 0.0000 | 0.89 | 4.682 | 18 |
| 19 | I 41 | 0.0000 −0.0139 −0.0144 | 1.32 | 6.116 | 12 |
| 20 | I 41 | 0.0000 −0.0139 0.0144 | 0.18 | 2.085 | 17 |
| 21 | I 41 | −0.0200 0.0000 0.0000 | 1.10 | 4.996 | 13 |
| 22 | I 43 | 0.0000 −0.0139 −0.0144 | 1.19 | 5.768 | 12 |
| 23 | I 43 | 0.0000 −0.0139 0.0144 | 0.12 | 1.069 | 13 |
| 24 | I 43 | −0.0200 0.0000 0.0000 | 1.21 | 6.824 | 18 |
| 25 | I 49 | 0.0000 −0.0139 −0.0144 | 0.86 | 5.113 | 18 |
| 26 | I 49 | 0.0000 −0.0139 0.0144 | 1.24 | 4.291 | 20 |
| 27 | I 49 | −0.0200 0.0000 0.0000 | 0.64 | 2.589 | 13 |
| 28 | H 1 | 0.0000 0.0139 0.0144 | 0.62 | 3.343 | 17 |
| 29 | H 1 | 0.0000 0.0139 −0.0144 | 2.17 | 10.450 | 16 |
| 30 | H 1 | 0.0200 0.0000 0.0000 | 0.14 | 1.033 | 40 |
| 31 | Zn 9 | 0.0000 0.0139 0.0144 | 0.94 | 5.227 | 12 |
| 32 | Zn 9 | 0.0000 0.0139 −0.0144 | 1.50 | 7.839 | 23 |
| 33 | Zn 9 | 0.0200 0.0000 0.0000 | 1.04 | 4.824 | 20 |
| 34 | Zn 11 | 0.0000 0.0139 0.0144 | 1.00 | 5.454 | 24 |
| 35 | Zn 11 | 0.0000 0.0139 −0.0144 | 1.56 | 7.509 | 19 |
| 36 | Zn 11 | 0.0200 0.0000 0.0000 | 0.98 | 4.729 | 13 |
| 37 | Zn 17 | 0.0000 0.0139 0.0144 | 1.35 | 5.781 | 13 |
| 38 | Zn 17 | 0.0000 0.0139 −0.0144 | 1.12 | 5.769 | 12 |
| 39 | Zn 17 | 0.0200 0.0000 0.0000 | 1.13 | 5.008 | 14 |
| 40 | I 33 | 0.0000 0.0139 0.0144 | 0.90 | 5.194 | 20 |
| 41 | I 33 | 0.0000 0.0139 −0.0144 | 0.86 | 3.420 | 13 |
| 42 | I 33 | 0.0200 0.0000 0.0000 | 0.87 | 4.113 | 13 |
| 43 | I 35 | 0.0000 0.0139 0.0144 | 1.12 | 4.997 | 16 |
| 44 | I 35 | 0.0000 0.0139 −0.0144 | 0.56 | 3.556 | 16 |
| 45 | I 35 | 0.0200 0.0000 0.0000 | 0.99 | 4.682 | 15 |
| 46 | I 41 | 0.0000 0.0139 0.0144 | 1.07 | 5.890 | 13 |
| 47 | I 41 | 0.0000 0.0139 −0.0144 | 0.68 | 2.098 | 19 |
| 48 | I 41 | 0.0200 0.0000 0.0000 | 0.94 | 5.259 | 13 |
| 49 | I 43 | 0.0000 0.0139 0.0144 | 1.17 | 6.038 | 13 |
| 50 | I 43 | 0.0000 0.0139 −0.0144 | 0.33 | 1.098 | 17 |
| 51 | I 43 | 0.0200 0.0000 0.0000 | 1.47 | 6.534 | 16 |
| 52 | I 49 | 0.0000 0.0139 0.0144 | 1.19 | 5.088 | 13 |
| 53 | I 49 | 0.0000 0.0139 −0.0144 | 0.50 | 4.376 | 19 |
| 54 | I 49 | 0.0200 0.0000 0.0000 | 0.42 | 2.602 | 18 |

## The run that the report quotes

```
DAV:  10    -0.124399831469E+04    0.91757E-05   -0.57811E-05   896   0.191E-01    0.807E-02
DAV:  11    -0.124399830146E+04    0.13232E-04   -0.99774E-05  1040   0.248E-01    0.520E-02
DAV:  12    -0.124399830439E+04   -0.29288E-05   -0.54135E-05   792   0.371E-02    0.433E-02
DAV:  13    -0.124399830136E+04    0.30272E-05   -0.37466E-06   504   0.794E-02    0.397E-02
DAV:  14    -0.124399829545E+04    0.59114E-05   -0.13607E-06   544   0.109E-01    0.124E-02
DAV:  15    -0.124399829980E+04   -0.43507E-05   -0.28435E-05   944   0.292E-02    0.128E-02
DAV:  16    -0.124399829933E+04    0.47118E-06   -0.83737E-07   440   0.149E-02
   1 F= -.12439983E+04 E0= -.12439983E+04  d E =-.158363E-16
```

```
  FREE ENERGIE OF THE ION-ELECTRON SYSTEM (eV)
  ---------------------------------------------------
  free  energy   TOTEN  =     -1243.99829933 eV

  energy  without entropy=    -1243.99829933  energy(sigma->0) =    -1243.99829933
 POSITION                                       TOTAL-FORCE (eV/Angst)
 -----------------------------------------------------------------------------------
    -13.55790     -5.52356     -4.04443        -0.013109     -0.133034      0.166592
    -13.55790     -5.53743      5.66931         0.004725      0.001783      0.005699
     -0.01428    -13.14631      0.81964        -0.004639     -0.001609      0.005558
     -0.01428     -3.80444      0.81964        -0.004659     -0.002188      0.006065
     -6.80037    -10.20837      0.81964        -0.004711      0.001885      0.005674
     -6.80037     -0.86650      0.81964        -0.004681      0.001463      0.006057
     -6.77181     -8.47538     -4.03003         0.004479     -0.001608      0.006428
     -6.77181     -8.47538      5.66931         0.004520     -0.001470      0.006462
    -13.51786    -14.36917      4.10156        -0.000204      0.034681     -0.092310
    -13.51786     -5.02730      4.10156        -0.003663      0.003391      0.002540
     -0.27154     -7.03441     -3.37005         0.015622      0.072831     -0.030054
     -0.27154     -7.03441      6.32930         0.000316     -0.002710      0.004035
     -0.05432     -4.31457     -0.74811         0.006145     -0.001100     -0.003370
     -0.05432    -13.65644     -0.74811         0.005101     -0.004889     -0.002126
    -13.30064    -11.64933      1.47963         0.001260     -0.004642      0.007298
    -13.30064     -2.30746      1.47963         0.000156     -0.003288      0.003754
     -9.93331     -2.70834     -0.57248        -0.003532      0.000267     -0.005355
     -9.93331    -12.05021     -0.57248        -0.004301     -0.000989     -0.005148
    -10.42495     -7.37927     -5.42216         0.003668      0.001564     -0.010040
    -10.42495     -7.37927      4.27719         0.004329     -0.001380     -0.005346
     -6.84040     -9.69824      8.95123         0.003520      0.003995      0.002058
     -6.84040     -9.69824     -0.74811         0.003545      0.003437      0.002571
     -6.51455    -11.70535      1.47963        -0.000252     -0.003028      0.003596
     -6.51455     -2.36347      1.47963        -0.000411     -0.002364      0.003597
     -6.73177     -8.98551     -5.59778        -0.004807     -0.004470     -0.003664
     -6.73177     -8.98551      4.10156        -0.005171     -0.005218     -0.003416
     -7.05763     -6.97840     -3.37005         0.000225     -0.003867      0.003567
     -7.05763     -6.97840      6.32930         0.000128     -0.004161      0.003777
     -3.63886     -6.63353     -5.42216         0.004176      0.014605     -0.005933
     -3.63886     -6.63353      4.27719         0.003716      0.010080     -0.003258
     -3.14723     -1.96260     -0.57248        -0.003860      0.010598     -0.004023
     -3.14723    -11.30447     -0.57248        -0.003943      0.009953     -0.002785
    -12.17704    -15.95986      2.49454        -0.000248     -0.004599     -0.001682
    -12.17704     -6.61799      2.49454        -0.003010     -0.002986      0.002860
     -1.95152     -8.50633     -4.73764         0.001009     -0.001728     -0.010351
     -1.95152     -8.50633      4.96170        -0.002399     -0.005434     -0.011080
     -1.39514     -2.72388     -2.35514         0.002345      0.002643      0.003739
     -1.39514    -12.06576     -2.35514         0.002387      0.002998      0.002418
    -11.62066    -10.17741      0.11203         0.003120      0.005750     -0.012000
    -11.62066     -0.83554      0.11203         0.002311      0.004785     -0.010959
     -1.95276    -10.25591      1.49681         0.002492      0.000340      0.016408
     -1.95276    -10.25591     -8.20253         0.003204      0.000025      0.017027
    -11.23753     -4.65838     -1.72356        -0.006239     -0.008322      0.000106
    -11.23753    -14.00025     -1.72356        -0.004942     -0.007091      0.000536
    -11.61941     -8.42783     -3.35286        -0.008631      0.007334      0.016842
    -11.61941     -8.42783      6.34648        -0.003217     -0.000231      0.016793
     -2.33465    -14.02536      3.12611        -0.000881      0.007066     -0.005690
     -2.33465     -4.68349      3.12611         0.004948      0.006861      0.000509
     -1.18318     -6.68119     -0.92957         0.004150      0.006349     -0.024110
     -1.18318    -16.02307     -0.92957         0.001492      0.003834     -0.014735
    -12.38900    -12.00255      3.92011        -0.000577      0.002689     -0.022782
    -12.38900    -12.00255     -5.77924        -0.001471     -0.004364     -0.014398
     -4.45144     -9.35443      7.97578        -0.004809      0.006507      0.000945
     -4.45144     -9.35443     -1.72356        -0.005015      0.006937      0.000526
     -8.73885    -13.09877      1.49681         0.003294     -0.000279      0.016880
     -8.73885     -3.75690      1.49681         0.003042     -0.000634      0.016946
     -9.12073     -9.32932     -6.57324         0.004865     -0.007311      0.001134
     -9.12073     -9.32932      3.12611         0.005110     -0.006986      0.000905
     -4.83332     -5.58497     -3.35286        -0.003300     -0.000216      0.017185
     -4.83332    -14.92684     -3.35286        -0.003054      0.000055      0.016880
     -8.73761     -5.50647     -4.73764        -0.002487      0.004871     -0.010538
     -8.73761     -5.50647      4.96170        -0.002390      0.005305     -0.011042
     -5.39095     -7.39482     -7.20481        -0.002671      0.002416      0.003209
     -5.39095     -7.39482      2.49454        -0.002426      0.003015      0.002801
     -4.83457    -13.17727      0.11203         0.002001     -0.004977     -0.011428
     -4.83457     -3.83540      0.11203         0.002431     -0.005539     -0.010967
     -8.18123    -11.28892      7.34421         0.002650     -0.003380      0.003002
     -8.18123    -11.28892     -2.35514         0.002967     -0.002993      0.002692
     -5.60291    -11.35213      3.92011        -0.001441      0.004019     -0.014389
     -5.60291    -11.35213     -5.77924        -0.001311      0.003538     -0.014186
     -7.96927     -7.33161     -0.92957         0.001459     -0.004335     -0.014250
     -7.96927    -16.67348     -0.92957         0.001552     -0.004452     -0.014256
 -----------------------------------------------------------------------------------
    total drift:                                0.000169      0.016014     -0.009385
```

## Frequencies at the wave vectors that the supercell holds, in THz

(0.500, 0.500, 0.000): 0.41 0.41 0.47 0.47 0.64 0.64 0.70 0.70 0.90 0.90 1.03 1.03 1.08 1.08 1.14 1.14 1.22 1.22 1.33 1.33 1.42 1.42 1.43 1.43 1.50 1.50 1.57 1.57 1.61 1.61 1.66 1.66 1.69 1.69 1.84 1.84 1.87 1.87 1.93 1.93 2.02 2.02 2.05 2.05 2.11 2.11 2.19 2.19 2.20 2.20 2.28 2.28 2.66 2.66 2.79 2.79 3.74 3.74 3.84 3.84 4.27 4.27 4.30 4.30 4.63 4.63 4.68 4.68 4.74 4.74 4.86 4.86 4.88 4.88 5.10 5.10 5.15 5.15 5.33 5.33 5.39 5.39 5.49 5.49 5.50 5.50 5.53 5.53 5.60 5.60 5.66 5.66 5.76 5.76 5.83 5.83 14.21 14.21 14.29 14.29 28.65 28.65 28.68 28.68 50.80 50.80 50.94 50.94
